# Local structure and the atoms' vibrations: KRbNb3TlO9, polymorph S1475

The nominal charges in KRbNb3TlO9 are K +1, Rb +1, Nb +5, Tl +1 and O -2.

Local structure and the atoms' vibrations of polymorph S1475: near contacts, from the learned potential's harmonic phonons
| Pair | Contacts in the primitive cell | Mean length (Å) | Static variance (Å²) | Thermal σ² at 20 K (Å²) | At 300 K | Range of lengths (Å) | Range of σ² at 300 K |
| --- | --- | --- | --- | --- | --- | --- | --- |
| K–O from 2.63 Å | 12 | 2.768 | 0.0127 | 0.0060 | 0.0168 | 2.632 to 2.927 | 0.0129 to 0.0217 |
| K–O from 3.40 Å | 6 | 3.456 | 0.0014 | 0.0096 | 0.0354 | 3.397 to 3.517 | 0.0340 to 0.0372 |
| Rb–O from 2.68 Å | 12 | 2.815 | 0.0115 | 0.0045 | 0.0127 | 2.683 to 2.945 | 0.0099 to 0.0160 |
| Rb–O from 3.36 Å | 6 | 3.468 | 0.0044 | 0.0081 | 0.0320 | 3.363 to 3.539 | 0.0308 to 0.0341 |
| Nb–O | 36 | 2.003 | 0.0102 | 0.0026 | 0.0038 | 1.888 to 2.124 | 0.0024 to 0.0055 |
| Tl–O | 6 | 2.598 | 0.0034 | 0.0046 | 0.0160 | 2.506 to 2.677 | 0.0118 to 0.0197 |
| K–K | 2 | 3.274 | 0.0001 | 0.0059 | 0.0191 | 3.266 to 3.283 | 0.0188 to 0.0194 |
| K–Rb | 1 | 3.330 | 0.0000 | 0.0048 | 0.0174 | 3.330 to 3.330 | 0.0174 to 0.0174 |
| Rb–Rb | 2 | 3.332 | 0.0000 | 0.0035 | 0.0141 | 3.331 to 3.332 | 0.0140 to 0.0143 |
| Rb–Tl | 1 | 3.340 | 0.0000 | 0.0028 | 0.0126 | 3.340 to 3.340 | 0.0126 to 0.0126 |

The atoms' vibrations in S1475, where β is the reduced partition function ratio for a nominal isotope one unit heavier than the element's mean mass
| Element | Kinetic energy at 300 K (meV) | Mean force constant (N/m) | 1000 ln β per mass unit at 300 K | At 600 K |
| --- | --- | --- | --- | --- |
| O | 54.01 | 219 | 34.66 | 9.48 |
| K | 40.22 | 45 | 1.39 | 0.35 |
| Rb | 39.70 | 63 | 0.41 | 0.10 |
| Nb | 45.39 | 536 | 2.73 | 0.73 |
| Tl | 39.11 | 54 | 0.06 | 0.02 |

Limits and warnings
The motion is harmonic, so the peaks are symmetric. These values have no error bar of their own.
With the force constants interpolated between the supercell's own wave vectors, S1475 has imaginary modes down to 0.34i THz, which are left out of any sum that meets them. At q = (−1/34, −1/17, 4/17) in the conventional cell's reciprocal axes, interpolation gives 0.34i THz, and a supercell that holds that wave vector gives 0.42 THz. So that mode is an artefact of the interpolation. False softness tends to overstate the atoms' thermal motion, and makes other values that hang on the lowest modes less sure.
For K in S1475 47% of the rms force isn't harmonic at 600 K, so that element's motion is rough from there.
No separate long-range electric term is added to the phonons, so the splitting of longitudinal from transverse optical modes is missing at Γ and rough near it.

Wall time and hardware
The phonons, the pair distributions and the neutron spectra together, in the learned potential, for S1475 (30 atoms in the cell): 42 s on one H100 and 20 CPU cores, both shared with up to five other calculations.
